# Tests for magnetic moments: BaCaPb4Br2O5

The nominal charges in BaCaPb4Br2O5 are Ba +2, Ca +2, Pb +2, Br -1 and O -2.

Our DFT code, spin-polarised r²SCAN, polymorph F3 (state F3-1), seeded moments: parallel (some lines and columns)
Crystal: 52 atoms, lattice volume = 1181.757 Å³
Starting moments: Σ|m| = 52 μB on 52 of 52 sites
SCF iter   1: F=-255583.322031 eV  dr2=1.00e2  M=0.000 μB ∫|m|=7.189 μB
SCF iter   2: F=-255613.586397 eV  dr2=4.51e1  M=0.000 μB ∫|m|=5.480 μB
SCF iter  10: F=-255634.451188 eV  dr2=1.62e-4  M=0.000 μB ∫|m|=0.157 μB
SCF iter  19: F=-255634.451834 eV  dr2=1.80e-11  M=0.000 μB ∫|m|=0.000 μB
SCF converged after 19 iterations
Magnetization: 0.0000 μB (240.0000 up, 240.0000 down)
Absolute magnetization: 0.0000 μB (∫|ρ↑−ρ↓|, with the PAW one-centre terms)
E sigma→0 (E₀):  -255634.451834 eV

Our DFT code, spin-polarised r²SCAN, polymorph F3 (state F3-1), seeded moments: opposed 1 (some lines and columns)
Crystal: 52 atoms, lattice volume = 1181.757 Å³
Starting moments: Σ|m| = 52 μB on 52 of 52 sites
SCF iter   1: F=-255581.931590 eV  dr2=1.01e2  M=0.000 μB ∫|m|=8.478 μB
SCF iter   2: F=-255613.032999 eV  dr2=4.50e1  M=0.000 μB ∫|m|=6.527 μB
SCF iter  10: F=-255634.450173 eV  dr2=2.30e-4  M=0.000 μB ∫|m|=0.256 μB
SCF iter  19: F=-255634.451834 eV  dr2=4.65e-11  M=0.000 μB ∫|m|=0.000 μB
SCF converged after 19 iterations
Magnetization: 0.0000 μB (240.0000 up, 240.0000 down)
Absolute magnetization: 0.0001 μB (∫|ρ↑−ρ↓|, with the PAW one-centre terms)
E sigma→0 (E₀):  -255634.451834 eV

Our DFT code, spin-polarised r²SCAN, polymorph F3 (state F3-1), seeded moments: opposed 2 (some lines and columns)
Crystal: 52 atoms, lattice volume = 1181.757 Å³
Starting moments: Σ|m| = 52 μB on 52 of 52 sites
SCF iter   1: F=-255582.480744 eV  dr2=1.00e2  M=0.000 μB ∫|m|=7.973 μB
SCF iter   2: F=-255613.123115 eV  dr2=4.50e1  M=0.000 μB ∫|m|=6.190 μB
SCF iter  10: F=-255634.450160 eV  dr2=2.20e-4  M=0.000 μB ∫|m|=0.258 μB
SCF iter  19: F=-255634.451834 eV  dr2=3.62e-11  M=0.000 μB ∫|m|=0.000 μB
SCF converged after 19 iterations
Magnetization: 0.0000 μB (240.0000 up, 240.0000 down)
Absolute magnetization: 0.0001 μB (∫|ρ↑−ρ↓|, with the PAW one-centre terms)
E sigma→0 (E₀):  -255634.451834 eV
